# Inelastic neutron scattering: Cs16ScGaFeCoH28, polymorph S47

The nominal charges in Cs16ScGaFeCoH28 are Cs +1, Sc +3, Ga +3, Fe +3, Co +3 and H -1.

Inelastic neutron scattering of polymorph S47: peaks of a powder's coherent one-phonon spectrum at 20 K, from the learned potential's phonons, averaged over Q from 2 to 10 1/Å
A peak is a bin, 1.30 meV wide, that stands over three combined standard errors above the dip between it and any higher one. The search starts after the first bin that lies wholly above 0.1 THz, and at most the ten highest are listed.
| Energy (meV) | THz | S (fm² per meV and atom) | Standard error of S over ten batches of directions |
| --- | --- | --- | --- |
| 3.2 | 0.78 | 0.2383 | ±0.0015 |
| 14.9 | 3.60 | 0.0827 | ±0.0018 |
| 18.8 | 4.54 | 0.0577 | ±0.0008 |
| 22.7 | 5.48 | 0.0423 | ±0.0006 |
| 42.1 | 10.18 | 0.0510 | ±0.0010 |
| 49.9 | 12.06 | 0.0775 | ±0.0004 |
| 57.7 | 13.94 | 0.0336 | ±0.0006 |
| 64.1 | 15.51 | 0.0351 | ±0.0007 |
| 69.3 | 16.76 | 0.0379 | ±0.0008 |
| 92.7 | 22.40 | 0.0397 | ±0.0006 |

Limits and warnings
The bars cover the sampling alone. Incoherent scattering, absorption, scattering by several phonons and the modes' widths are left out, as is which Q and E an instrument can reach.
In S47 43% of the rms force at 300 K isn't harmonic, so its values at that temperature and above are rough.
For Fe in S47 44% of the rms force isn't harmonic at 100 K, so that element's motion is rough from there.
No separate long-range electric term is added to the phonons, so the splitting of longitudinal from transverse optical modes is missing at Γ and rough near it.
The potential has no spins, and magnetic scattering is left out.
Ordinary hydrogen scatters mostly incoherently, so a measured spectrum would follow its own motion instead.

Wall time and hardware
The phonons, the pair distributions and the neutron spectra together, in the learned potential, for S47 (48 atoms in the cell): 22 s on one H100 and 20 CPU cores, both shared with up to five other calculations.
